# Thermal conductivity of the lattice: Si3Sn2Se9O, polymorph F1-6

The nominal charges in Si3Sn2Se9O are Si +4, Sn +4, Se -2 and O -2.

Thermal conductivity of the lattice of polymorph F1-6, from three-phonon and isotope scattering in the learned potential (phono3py, relaxation times, with the terms between branches)
| T (K) | Mean over directions (W/(m K)) | Share from coherence between branches |
| --- | --- | --- |
| 100 | 3.03 | 2% |
| 200 | 1.63 | 8% |
| 300 | 1.17 | 14% |
| 600 | 0.734 | 30% |
| 900 | 0.595 | 42% |

At 300 K, in W/(m K)
| Mean | Error bar | Along a | Along b | Along c | Mean with 30 nm grains |
| --- | --- | --- | --- | --- | --- |
| 1.2 | ±0.8 | 1.53 | 1.46 | 1.13 | 0.719 |

Sources of the error bar of F1-6, added in quadrature
| Source | Arithmetic | Change (W/(m K)) |
| --- | --- | --- |
| Mesh, carried on to an endless one | (1.173 − 1.000)/(∛(90/48) − 1) | 0.742 |
| Range of the constants | 1.169 − 1.000 | 0.169 |

Diffusivity κ/C and effusivity √(κC) of F1-6, from the mean conductivity and the harmonic heat capacity
| T (K) | κ (W/(m K)) | C (MJ/(m³ K)) | Diffusivity (mm²/s) | Effusivity (W √s/(m² K)) |
| --- | --- | --- | --- | --- |
| 100 | 3.03 | 0.881 | 3.44 | 1630 |
| 300 | 1.17 | 1.37 | 0.858 | 1270 |
| 600 | 0.734 | 1.49 | 0.491 | 1050 |

The modes of F1-6 at 300 K, with medians weighted by the heat carried as particles
| Median frequency (THz) | Speed (km/s) | Lifetime (ps) | Mean free path (nm) |
| --- | --- | --- | --- |
| 0.9 | 1.24 | 19 | 24 |

Anharmonicity of F1-6
| T (K) | Width ÷ frequency, capped at 100%, mean by heat capacity | Heat capacity in overdamped modes | Anharmonic share of the rms force |
| --- | --- | --- | --- |
| 100 | 0.3% | 0.0% | 17% |
| 300 | 0.8% | 0.0% | 21% |
| 600 | 1.7% | 0.0% | 27% |

Limits and warnings
The bar is the mean's alone, and covers the mesh and the range of the third-order constants, but those constants weren't tested against DFT for F1-6. It doesn't cover the harmonic supercell's size, four-phonon scattering, the shift of frequencies with temperature or defects, which may matter more. The values along a, b and c understate the anisotropy: on the same mesh the principal values of F1-6 at 300 K are 0.273, 1.51 and 1.73 W/(m K).
In F1-6 a coarser mesh changes the value at 300 K by −15%, so it isn't converged to better than that.
In F1-6 a shorter range for the third-order constants changes the value by 17%, so it isn't converged in that range.
No separate long-range electric term is added to the phonons, so the splitting of longitudinal from transverse optical modes is missing at Γ and rough near it.
The values are for a perfect crystal, and assume that the phase survives at each temperature.

Wall time and hardware
The test of anharmonicity, the third-order constants and phono3py's three runs, in the learned potential, for F1-6 (45 atoms in the cell): 1,073 s on one H100 and 20 CPU cores, both shared with up to five other calculations.




Further known sources of error: the mesh of k-points or wave vectors.